# Thermoelectric transport: RbXeF3, polymorph S5

The nominal charges in RbXeF3 are Rb +1, Xe +2 and F -1.

Seebeck coefficient from the bands alone at 300 K, by net doping, for S5 with a gap of 5.66 eV, in μV/K (VASP, r²SCAN without spin–orbit coupling; BoltzTraP2; ± is the largest change with a tenth of the k-points left out)
| State | Carriers | 10¹⁸ per cm³ | 10¹⁹ | 10²⁰ | 10¹⁹, with the rate following the density of states |
| --- | --- | --- | --- | --- | --- |
| S5 | holes (too heavy for band transport) | +797 | +598 ± 3 | +401 | +545 |
| S5 | electrons (too heavy for band transport) | −622 | −423 ± 17 | −226 | −420 |

No power factor or zT
Neither is given for holes and electrons, since their scattering wasn't calculated.
